# A comparison of methods: KLuBr4

The nominal charges in KLuBr4 are K +1, Lu +3 and Br -1.

VASP's OUTCAR for polymorph S2, relaxed in r2SCAN+D3(BJ)
  FREE ENERGIE OF THE ION-ELECTRON SYSTEM (eV)
  ---------------------------------------------------
  free  energy   TOTEN  =      -450.55028019 eV
  energy  without entropy=     -450.55028019  energy(sigma->0) =     -450.55028019
 Edisp (eV)   -2.60731
  in kB      -0.34997    -0.41094    -0.35909     0.00000     0.00000    -0.05431
  external pressure =       -0.37 kB  Pullay stress =        0.00 kB
 VOLUME and BASIS-vectors are now :
 -----------------------------------------------------------------------------
  energy-cutoff  :      600.00
  volume of cell :      815.94
      direct lattice vectors                 reciprocal lattice vectors
     0.000000000 -6.722530265 -0.000000000    -0.000000000 -0.148753514  0.000000000
    -7.155604642  0.000000000  0.016702245    -0.139707920 -0.000000000  0.018282448
    -2.219009129  0.000000000-16.956872635    -0.000137610  0.000000000 -0.058955131
  length of vectors
     6.722530265  7.155624134 17.101448216     0.148753514  0.140899080  0.058955291

VASP's OUTCAR for polymorph S2, relaxed in r2SCAN+D4
  FREE ENERGIE OF THE ION-ELECTRON SYSTEM (eV)
  ---------------------------------------------------
  free  energy   TOTEN  =      -449.68280706 eV
  energy  without entropy=     -449.68280706  energy(sigma->0) =     -449.68280706
  Edisp (eV):   -1.70711
  in kB      -0.38981    -0.43201    -0.37523     0.00000     0.00000    -0.06905
  external pressure =       -0.40 kB  Pullay stress =        0.00 kB
 VOLUME and BASIS-vectors are now :
 -----------------------------------------------------------------------------
  energy-cutoff  :      600.00
  volume of cell :      828.65
      direct lattice vectors                 reciprocal lattice vectors
     0.000000000 -6.757574963  0.000000000     0.000000000 -0.147982080  0.000000000
    -7.196115087  0.000000000  0.035707882    -0.138875386  0.000000000  0.017832004
    -2.186658130  0.000000000-17.029661436    -0.000291195  0.000000000 -0.058683683
  length of vectors
     6.757574963  7.196203679 17.169474145     0.147982080  0.140015546  0.058684406

VASP's OUTCAR for polymorph S1, relaxed in r2SCAN+D3(BJ)
  FREE ENERGIE OF THE ION-ELECTRON SYSTEM (eV)
  ---------------------------------------------------
  free  energy   TOTEN  =      -675.84588149 eV
  energy  without entropy=     -675.84588149  energy(sigma->0) =     -675.84588149
 Edisp (eV)   -3.95045
  in kB      -0.41149    -0.31281    -0.37251    -0.00709     0.01659    -0.00828
  external pressure =       -0.37 kB  Pullay stress =        0.00 kB
 VOLUME and BASIS-vectors are now :
 -----------------------------------------------------------------------------
  energy-cutoff  :      600.00
  volume of cell :     1213.02
      direct lattice vectors                 reciprocal lattice vectors
     6.748405021 -0.003193457 -0.001320430     0.148170291 -0.021592863 -0.013562305
     1.870514230 12.826375938  0.014485479     0.000033994  0.077976159 -0.014850680
     1.671797067  2.668616477 14.015876207     0.000013924 -0.000082623  0.071361733
  length of vectors
     6.748405906 12.962058209 14.365277762     0.150348339  0.079377738  0.071361782

VASP's OUTCAR for polymorph S1, relaxed in r2SCAN+D4
  FREE ENERGIE OF THE ION-ELECTRON SYSTEM (eV)
  ---------------------------------------------------
  free  energy   TOTEN  =      -674.52403789 eV
  energy  without entropy=     -674.52403789  energy(sigma->0) =     -674.52403789
  Edisp (eV):   -2.55730
  in kB      -1.39503    -1.34820    -1.39090    -0.05350    -0.03382    -0.13584
  external pressure =       -1.38 kB  Pullay stress =        0.00 kB
 VOLUME and BASIS-vectors are now :
 -----------------------------------------------------------------------------
  energy-cutoff  :      600.00
  volume of cell :     1245.84
      direct lattice vectors                 reciprocal lattice vectors
     6.787239136 -0.005768593  0.005298789     0.147327889 -0.021183719 -0.013552611
     1.876432369 13.013612388  0.057118772     0.000077066  0.076897332 -0.014998311
     1.694189339  2.751588363 14.116280677    -0.000055614 -0.000303198  0.070905965
  length of vectors
     6.787243655 13.148321884 14.481398281     0.149458790  0.078346378  0.070906635

VASP's OUTCAR for polymorph S1, relaxed in r2SCAN+rVV10
  FREE ENERGIE OF THE ION-ELECTRON SYSTEM (eV)
  ---------------------------------------------------
  free  energy   TOTEN  =      -660.2084131833 eV
  energy  without entropy=     -660.2084131833  energy(sigma->0) =     -660.20841318
  in kB       -0.4674023     -0.4378602     -0.4148647      0.0059311      0.0509564     -0.0058535
  external PRESSURE =      -0.4400424 kB  Pullay stress =       0.0000000 kB
 VOLUME and BASIS-vectors are now :
 -----------------------------------------------------------------------------
  energy-cutoff  :      600.00
  volume of cell :     1202.60
      direct lattice vectors                 reciprocal lattice vectors
     6.733296835  0.003367595  0.003271582     0.148533105 -0.021721634 -0.013551799
     1.865984613 12.762621798 -0.004759997    -0.000031990  0.078352959 -0.014813535
     1.663918270  2.646608206 13.995063446    -0.000034733  0.000031727  0.071451896
  length of vectors
     6.733298472 12.898311377 14.339977680     0.150723468  0.079741006  0.071451912

VASP's OUTCAR for polymorph S4, relaxed in r2SCAN+D3(BJ)
  FREE ENERGIE OF THE ION-ELECTRON SYSTEM (eV)
  ---------------------------------------------------
  free  energy   TOTEN  =      -901.10820787 eV
  energy  without entropy=     -901.10820787  energy(sigma->0) =     -901.10820787
 Edisp (eV)   -5.26877
  in kB      -0.47651    -0.37343    -0.41006    -0.00776    -0.03623     0.01963
  external pressure =       -0.42 kB  Pullay stress =        0.00 kB
 VOLUME and BASIS-vectors are now :
 -----------------------------------------------------------------------------
  energy-cutoff  :      600.00
  volume of cell :     1616.78
      direct lattice vectors                 reciprocal lattice vectors
     6.737473392  0.006481856 -0.001403608     0.148456642 -0.034080853  0.001258145
     3.209162137 13.978081258 -0.029010836    -0.000070494  0.071540142 -0.008007812
     0.295716955  1.921902341 17.167276434     0.000012019  0.000118109  0.058236929
  length of vectors
     6.737476656 14.341768333 17.277052332     0.152323544  0.071986956  0.058237050

VASP's OUTCAR for polymorph S4, relaxed in r2SCAN+rVV10
  FREE ENERGIE OF THE ION-ELECTRON SYSTEM (eV)
  ---------------------------------------------------
  free  energy   TOTEN  =      -880.26048911 eV
  energy  without entropy=     -880.26048911  energy(sigma->0) =     -880.26048911
  in kB      -0.31310    -0.21425    -0.35400    -0.01306    -0.01401     0.03182
  external pressure =       -0.29 kB  Pullay stress =        0.00 kB
 VOLUME and BASIS-vectors are now :
 -----------------------------------------------------------------------------
  energy-cutoff  :      600.00
  volume of cell :     1600.96
      direct lattice vectors                 reciprocal lattice vectors
     6.720386985  0.000000000 -0.000000000     0.148800955 -0.034116480  0.001299319
     3.187647543 13.903104927  0.000000000    -0.000000000  0.071926379 -0.008170808
     0.296663748  1.946482862 17.134591398     0.000000000 -0.000000000  0.058361473
  length of vectors
     6.720386985 14.263850233 17.247348414     0.152667438  0.072388992  0.058361473

VASP's OUTCAR for polymorph S3, relaxed in r2SCAN+D3(BJ)
  FREE ENERGIE OF THE ION-ELECTRON SYSTEM (eV)
  ---------------------------------------------------
  free  energy   TOTEN  =      -901.12252041 eV
  energy  without entropy=     -901.12252041  energy(sigma->0) =     -901.12252041
 Edisp (eV)   -5.28574
  in kB      -0.64086    -0.53434    -0.59486     0.00519     0.04792     0.00418
  external pressure =       -0.59 kB  Pullay stress =        0.00 kB
 VOLUME and BASIS-vectors are now :
 -----------------------------------------------------------------------------
  energy-cutoff  :      600.00
  volume of cell :     1612.30
      direct lattice vectors                 reciprocal lattice vectors
     6.742490187  0.000381505  0.000528233     0.148313151  0.000043987  0.000034852
    -0.004112622 13.845670841  0.026768358    -0.000004674  0.072210216  0.007512571
    -0.003524870 -1.796447386 17.267303625    -0.000004530 -0.000111944  0.057901274
  length of vectors
     6.742490218 13.845697328 17.360501436     0.148313162  0.072599959  0.057901383

VASP's OUTCAR for polymorph S3, relaxed in r2SCAN+D4
  FREE ENERGIE OF THE ION-ELECTRON SYSTEM (eV)
  ---------------------------------------------------
  free  energy   TOTEN  =      -899.25586133 eV
  energy  without entropy=     -899.25586133  energy(sigma->0) =     -899.25586133
  Edisp (eV):   -3.34471
  in kB      -0.61059    -0.46426    -0.59658    -0.00590     0.05368     0.00832
  external pressure =       -0.56 kB  Pullay stress =        0.00 kB
 VOLUME and BASIS-vectors are now :
 -----------------------------------------------------------------------------
  energy-cutoff  :      600.00
  volume of cell :     1641.05
      direct lattice vectors                 reciprocal lattice vectors
     6.768068959  0.004515982  0.001496180     0.147752659 -0.000045851  0.000013905
     0.004334019 13.983316907  0.056572904    -0.000049318  0.071484150  0.007330248
    -0.002182766 -1.777360261 17.332698110    -0.000012593 -0.000233316  0.057670495
  length of vectors
     6.768070631 13.983432018 17.423588552     0.147752667  0.071859019  0.057670969

VASP's OUTCAR for polymorph S3, relaxed in r2SCAN+rVV10
  FREE ENERGIE OF THE ION-ELECTRON SYSTEM (eV)
  ---------------------------------------------------
  free  energy   TOTEN  =      -880.23435684 eV
  energy  without entropy=     -880.23435684  energy(sigma->0) =     -880.23435684
  in kB      -0.28940    -0.25451    -0.12835    -0.09315     0.06487    -0.03106
  external pressure =       -0.22 kB  Pullay stress =        0.00 kB
 VOLUME and BASIS-vectors are now :
 -----------------------------------------------------------------------------
  energy-cutoff  :      600.00
  volume of cell :     1597.76
      direct lattice vectors                 reciprocal lattice vectors
     6.729069000  0.000000000  0.000000000     0.148608968  0.000052680  0.000046655
    -0.004884000 13.777549000  0.000000000    -0.000000000  0.072581850  0.007668936
    -0.004765000 -1.820928000 17.233984000     0.000000000 -0.000000000  0.058024888
  length of vectors
     6.729069000 13.777549866 17.329916503     0.148608985  0.072985873  0.058024888

VASP's OUTCAR for polymorph S5, relaxed in r2SCAN+D3(BJ)
  FREE ENERGIE OF THE ION-ELECTRON SYSTEM (eV)
  ---------------------------------------------------
  free  energy   TOTEN  =      -225.2797585509 eV
  energy  without entropy=     -225.2797585509  energy(sigma->0) =     -225.27975855
 Edisp (eV)   -1.32841
  in kB      -0.22531    -0.26505    -0.28705    -0.02442     0.02092     0.00995
  external pressure =       -0.26 kB  Pullay stress =        0.00 kB
 VOLUME and BASIS-vectors are now :
 -----------------------------------------------------------------------------
  energy-cutoff  :      600.00
  volume of cell :      400.97
      direct lattice vectors                 reciprocal lattice vectors
     6.742596956 -0.007627644 -0.003002086     0.148412524  0.067622630  0.056636599
    -3.133723242  6.885733774 -0.009669591     0.000183524  0.145371475  0.042831761
    -2.139963385 -2.544714209  8.645957664     0.000051738  0.000186063  0.115728556
  length of vectors
     6.742601939  7.565292093  9.263239046     0.172646464  0.151550187  0.115728717

VASP's OUTCAR for polymorph S5, relaxed in r2SCAN+D4
  FREE ENERGIE OF THE ION-ELECTRON SYSTEM (eV)
  ---------------------------------------------------
  free  energy   TOTEN  =      -224.7858066831 eV
  energy  without entropy=     -224.7858066831  energy(sigma->0) =     -224.78580668
  Edisp (eV):   -0.81343
  in kB      -0.32816    -0.29703    -0.39102    -0.06721    -0.02542     0.00294
  external pressure =       -0.34 kB  Pullay stress =        0.00 kB
 VOLUME and BASIS-vectors are now :
 -----------------------------------------------------------------------------
  energy-cutoff  :      600.00
  volume of cell :      408.92
      direct lattice vectors                 reciprocal lattice vectors
     6.770529089 -0.013750632 -0.004842793     0.147875754  0.067133690  0.056571254
    -3.152909486  6.965118185 -0.023955902     0.000322911  0.143866493  0.042954773
    -2.148887724 -2.589995447  8.690709583     0.000083292  0.000433977  0.115215331
  length of vectors
     6.770544785  7.645540102  9.319561574     0.171972317  0.150142548  0.115216179

VASP's OUTCAR for polymorph S6, relaxed in r2SCAN+D3(BJ)
  FREE ENERGIE OF THE ION-ELECTRON SYSTEM (eV)
  ---------------------------------------------------
  free  energy   TOTEN  =      -450.51850821 eV
  energy  without entropy=     -450.51850821  energy(sigma->0) =     -450.51850821
 Edisp (eV)   -2.58680
  in kB      -0.45754    -0.59157    -0.44472     0.00000     0.00000     0.01695
  external pressure =       -0.50 kB  Pullay stress =        0.00 kB
 VOLUME and BASIS-vectors are now :
 -----------------------------------------------------------------------------
  energy-cutoff  :      600.00
  volume of cell :      819.97
      direct lattice vectors                 reciprocal lattice vectors
    -6.862258356  0.000000000  0.001494409    -0.145736814  0.000000000 -0.055987846
     3.244489256  0.000000000 -8.445431587    -0.000025788  0.000000000 -0.118417118
     0.000000000-14.149597873  0.000000000     0.000000000 -0.070673387  0.000000000
  length of vectors
     6.862258518  9.047210908 14.149597873     0.156121292  0.118417121  0.070673387

VASP's OUTCAR for polymorph S6, relaxed in r2SCAN+D4
  FREE ENERGIE OF THE ION-ELECTRON SYSTEM (eV)
  ---------------------------------------------------
  free  energy   TOTEN  =      -449.55993471 eV
  energy  without entropy=     -449.55993471  energy(sigma->0) =     -449.55993471
  Edisp (eV):   -1.58458
  in kB      -0.42654    -0.47352    -0.42672     0.00000     0.00000     0.00450
  external pressure =       -0.44 kB  Pullay stress =        0.00 kB
 VOLUME and BASIS-vectors are now :
 -----------------------------------------------------------------------------
  energy-cutoff  :      600.00
  volume of cell :      837.59
      direct lattice vectors                 reciprocal lattice vectors
    -6.875662038  0.000000000  0.027226348    -0.145662456  0.000000000 -0.056041996
     3.282496930  0.000000000 -8.531754710    -0.000464835  0.000000000 -0.117388023
     0.000000000-14.300225646  0.000000000     0.000000000 -0.069928966  0.000000000
  length of vectors
     6.875715944  9.141423550 14.300225646     0.156071318  0.117388943  0.069928966

VASP's OUTCAR for polymorph S6, relaxed in r2SCAN+rVV10
  FREE ENERGIE OF THE ION-ELECTRON SYSTEM (eV)
  ---------------------------------------------------
  free  energy   TOTEN  =      -440.1038564663 eV
  energy  without entropy=     -440.1038564663  energy(sigma->0) =     -440.10385647
  in kB       -0.2834632     -0.6089335     -0.4573546      0.0000000      0.0000000      0.1081669
  external PRESSURE =      -0.4499171 kB  Pullay stress =       0.0000000 kB
 VOLUME and BASIS-vectors are now :
 -----------------------------------------------------------------------------
  energy-cutoff  :      600.00
  volume of cell :      812.83
      direct lattice vectors                 reciprocal lattice vectors
    -6.846708229  0.000000000 -0.039620763    -0.145726248  0.000000000 -0.056912069
     3.284072027  0.000000000 -8.409033496     0.000686617  0.000000000 -0.118651579
     0.000000000-14.086045181  0.000000000     0.000000000 -0.070992247  0.000000000
  length of vectors
     6.846822867  9.027567414 14.086045181     0.156445271  0.118653565  0.070992247

VASP's OUTCAR for polymorph S11, relaxed in r2SCAN+D3(BJ)
  FREE ENERGIE OF THE ION-ELECTRON SYSTEM (eV)
  ---------------------------------------------------
  free  energy   TOTEN  =      -450.30441107 eV
  energy  without entropy=     -450.30441107  energy(sigma->0) =     -450.30441107
 Edisp (eV)   -2.44494
  in kB      -0.35043    -0.28969    -0.32644     0.00000     0.00000     0.00000
  external pressure =       -0.32 kB  Pullay stress =        0.00 kB
 VOLUME and BASIS-vectors are now :
 -----------------------------------------------------------------------------
  energy-cutoff  :      600.00
  volume of cell :      871.74
      direct lattice vectors                 reciprocal lattice vectors
     0.000000000  0.000000000  7.017612451     0.000000000  0.000000000  0.142498607
     7.018841025  0.000000000  0.000000000     0.142473664  0.000000000  0.000000000
     0.000000000 17.698317429  0.000000000     0.000000000  0.056502546  0.000000000
  length of vectors
     7.017612451  7.018841025 17.698317429     0.142498607  0.142473664  0.056502546

VASP's OUTCAR for polymorph S11, relaxed in r2SCAN+D4
  FREE ENERGIE OF THE ION-ELECTRON SYSTEM (eV)
  ---------------------------------------------------
  free  energy   TOTEN  =      -449.50039820 eV
  energy  without entropy=     -449.50039820  energy(sigma->0) =     -449.50039820
  Edisp (eV):   -1.61038
  in kB      -0.60093    -0.59901    -0.46421     0.00000     0.00000     0.00000
  external pressure =       -0.55 kB  Pullay stress =        0.00 kB
 VOLUME and BASIS-vectors are now :
 -----------------------------------------------------------------------------
  energy-cutoff  :      600.00
  volume of cell :      884.90
      direct lattice vectors                 reciprocal lattice vectors
     0.000000000  0.000000000  7.019517832     0.000000000  0.000000000  0.142459927
     7.107987574  0.000000000  0.000000000     0.140686796  0.000000000  0.000000000
     0.000000000 17.735419855  0.000000000     0.000000000  0.056384343  0.000000000
  length of vectors
     7.019517832  7.107987574 17.735419855     0.142459927  0.140686796  0.056384343

VASP's OUTCAR for polymorph S7, relaxed in r2SCAN+D3(BJ)
  FREE ENERGIE OF THE ION-ELECTRON SYSTEM (eV)
  ---------------------------------------------------
  free  energy   TOTEN  =      -450.42800835 eV
  energy  without entropy=     -450.42800835  energy(sigma->0) =     -450.42800835
 Edisp (eV)   -2.55331
  in kB      -0.40038    -0.37377    -0.40744     0.00000     0.00000    -0.01690
  external pressure =       -0.39 kB  Pullay stress =        0.00 kB
 VOLUME and BASIS-vectors are now :
 -----------------------------------------------------------------------------
  energy-cutoff  :      600.00
  volume of cell :      831.22
      direct lattice vectors                 reciprocal lattice vectors
     6.877874318  0.000000000  0.001246424     0.145392358  0.000000000  0.007731349
     0.000000000  8.317288755  0.000000000     0.000000000  0.120231488  0.000000000
    -0.772662133  0.000000000 14.530346009    -0.000012472  0.000000000  0.068820822
  length of vectors
     6.877874431  8.317288755 14.550874953     0.145597773  0.120231488  0.068820824

VASP's OUTCAR for polymorph S7, relaxed in r2SCAN+D4
  FREE ENERGIE OF THE ION-ELECTRON SYSTEM (eV)
  ---------------------------------------------------
  free  energy   TOTEN  =      -449.57387149 eV
  energy  without entropy=     -449.57387149  energy(sigma->0) =     -449.57387149
  Edisp (eV):   -1.64990
  in kB      -1.08252    -1.16260    -1.14277     0.00000     0.00000    -0.24546
  external pressure =       -1.13 kB  Pullay stress =        0.00 kB
 VOLUME and BASIS-vectors are now :
 -----------------------------------------------------------------------------
  energy-cutoff  :      600.00
  volume of cell :      856.91
      direct lattice vectors                 reciprocal lattice vectors
     6.926044660  0.000000000  0.024355521     0.144357164  0.000000000  0.007219635
     0.000000000  8.482472768  0.000000000     0.000000000  0.117890152  0.000000000
    -0.729332608  0.000000000 14.583062052    -0.000241094  0.000000000  0.068560646
  length of vectors
     6.926087483  8.482472768 14.601288466     0.144537586  0.117890152  0.068561070

VASP's OUTCAR for polymorph S7, relaxed in r2SCAN+rVV10
  FREE ENERGIE OF THE ION-ELECTRON SYSTEM (eV)
  ---------------------------------------------------
  free  energy   TOTEN  =      -439.9995870810 eV
  energy  without entropy=     -439.9995870810  energy(sigma->0) =     -439.99958708
  in kB       -0.3125015     -0.3425753     -0.4214677      0.0000000      0.0000000     -0.0083429
  external PRESSURE =      -0.3588481 kB  Pullay stress =       0.0000000 kB
 VOLUME and BASIS-vectors are now :
 -----------------------------------------------------------------------------
  energy-cutoff  :      600.00
  volume of cell :      824.45
      direct lattice vectors                 reciprocal lattice vectors
     6.860232940  0.000000000  0.004970374     0.145761926  0.000000000  0.007893081
     0.000000000  8.302583761  0.000000000     0.000000000  0.120444434  0.000000000
    -0.783790474  0.000000000 14.474298978    -0.000050054  0.000000000  0.069085264
  length of vectors
     6.860234741  8.302583761 14.495504766     0.145975477  0.120444434  0.069085282

VASP's OUTCAR for polymorph S8, relaxed in r2SCAN+D3(BJ)
  FREE ENERGIE OF THE ION-ELECTRON SYSTEM (eV)
  ---------------------------------------------------
  free  energy   TOTEN  =      -675.61430238 eV
  energy  without entropy=     -675.61430238  energy(sigma->0) =     -675.61430238
 Edisp (eV)   -3.97043
  in kB      -0.35153    -0.36609    -0.29912     0.00400    -0.03748    -0.00402
  external pressure =       -0.34 kB  Pullay stress =        0.00 kB
 VOLUME and BASIS-vectors are now :
 -----------------------------------------------------------------------------
  energy-cutoff  :      600.00
  volume of cell :     1206.71
      direct lattice vectors                 reciprocal lattice vectors
     6.875271628  0.001624240  0.000610271     0.145457047 -0.035501663  0.001568250
     2.211666306  9.060955452 -0.014961410    -0.000024578  0.110341919 -0.016786004
     0.510301787  2.946304405 19.366630676    -0.000004603  0.000086362  0.051622191
  length of vectors
     6.875271847  9.326982652 19.596109341     0.149735032  0.111611423  0.051622263

VASP's OUTCAR for polymorph S8, relaxed in r2SCAN+D4
  FREE ENERGIE OF THE ION-ELECTRON SYSTEM (eV)
  ---------------------------------------------------
  free  energy   TOTEN  =      -674.23636639 eV
  energy  without entropy=     -674.23636639  energy(sigma->0) =     -674.23636639
  Edisp (eV):   -2.51822
  in kB      -0.82589    -0.70561    -0.68863     0.01830     0.00774     0.02935
  external pressure =       -0.74 kB  Pullay stress =        0.00 kB
 VOLUME and BASIS-vectors are now :
 -----------------------------------------------------------------------------
  energy-cutoff  :      600.00
  volume of cell :     1237.76
      direct lattice vectors                 reciprocal lattice vectors
     6.902531634  0.013540572 -0.006593647     0.144945638 -0.035568241  0.001552117
     2.236109442  9.110132462 -0.053424207    -0.000230619  0.109730179 -0.016083049
     0.497248332  2.884988229 19.676343941     0.000047946  0.000286015  0.050779302
  length of vectors
     6.902548064  9.380701097 19.892936532     0.149253967  0.110902794  0.050780130

VASP's OUTCAR for polymorph S8, relaxed in r2SCAN+rVV10
  FREE ENERGIE OF THE ION-ELECTRON SYSTEM (eV)
  ---------------------------------------------------
  free  energy   TOTEN  =      -659.9865818182 eV
  energy  without entropy=     -659.9865818182  energy(sigma->0) =     -659.98658182
  in kB       -0.4161522     -0.4597326     -0.4037825      0.0268001     -0.0642980     -0.0176880
  external PRESSURE =      -0.4265558 kB  Pullay stress =       0.0000000 kB
 VOLUME and BASIS-vectors are now :
 -----------------------------------------------------------------------------
  energy-cutoff  :      600.00
  volume of cell :     1195.99
      direct lattice vectors                 reciprocal lattice vectors
     6.866364626 -0.014048569  0.009659096     0.145561606 -0.035865631  0.001768015
     2.225125372  9.031952914  0.024809995     0.000250115  0.110702526 -0.016789201
     0.486086680  2.923356081 19.282899485    -0.000073236 -0.000124468  0.051880137
  length of vectors
     6.866385792  9.302041276 19.509292749     0.149925483  0.111968697  0.051880338

VASP's OUTCAR for LuBr3, relaxed in r2SCAN+D3(BJ)
  FREE ENERGIE OF THE ION-ELECTRON SYSTEM (eV)
  ---------------------------------------------------
  free  energy   TOTEN  =      -173.3360779021 eV
  energy  without entropy=     -173.3360779021  energy(sigma->0) =     -173.33607790
 Edisp (eV)   -0.90916
  in kB      -0.53399    -0.52113    -0.52737     0.00000     0.00000    -0.00586
  external pressure =       -0.53 kB  Pullay stress =        0.00 kB
 VOLUME and BASIS-vectors are now :
 -----------------------------------------------------------------------------
  energy-cutoff  :      600.00
  volume of cell :      266.20
      direct lattice vectors                 reciprocal lattice vectors
    -2.290379503 -0.000000000  6.400110341     0.000095250  0.000000000  0.156281393
     3.468302123 -5.997566054 -0.002113862     0.144194209 -0.083367152  0.051602151
     3.468302123  5.997566054 -0.002113862     0.144194209  0.083367152  0.051602151
  length of vectors
     6.797591533  6.928197648  6.928197648     0.156281422  0.174369819  0.174369819

VASP's OUTCAR for LuBr3, relaxed in r2SCAN+D4
  FREE ENERGIE OF THE ION-ELECTRON SYSTEM (eV)
  ---------------------------------------------------
  free  energy   TOTEN  =      -173.0715733224 eV
  energy  without entropy=     -173.0715733224  energy(sigma->0) =     -173.07157332
  Edisp (eV):   -0.63088
  in kB      -0.24877    -0.22761    -0.20159     0.00000     0.00000    -0.00670
  external pressure =       -0.23 kB  Pullay stress =        0.00 kB
 VOLUME and BASIS-vectors are now :
 -----------------------------------------------------------------------------
  energy-cutoff  :      600.00
  volume of cell :      270.87
      direct lattice vectors                 reciprocal lattice vectors
    -2.294214370 -0.000000000  6.461193259    -0.000022816  0.000000000  0.154762072
     3.481454900 -6.020598389  0.000513247     0.143610600 -0.083048223  0.050992671
     3.481454900  6.020598389  0.000513247     0.143610600  0.083048223  0.050992671
  length of vectors
     6.856415820  6.954720228  6.954720228     0.154762074  0.173554788  0.173554788

VASP's OUTCAR for K2LuBr5, relaxed in r2SCAN+D3(BJ)
  FREE ENERGIE OF THE ION-ELECTRON SYSTEM (eV)
  ---------------------------------------------------
  free  energy   TOTEN  =      -554.85038317 eV
  energy  without entropy=     -554.85038317  energy(sigma->0) =     -554.85038317
 Edisp (eV)   -3.90303
  in kB      -0.54673    -0.24393    -0.28311     0.00000     0.00000     0.00000
  external pressure =       -0.36 kB  Pullay stress =        0.00 kB
 VOLUME and BASIS-vectors are now :
 -----------------------------------------------------------------------------
  energy-cutoff  :      600.00
  volume of cell :      958.56
      direct lattice vectors                 reciprocal lattice vectors
     0.000000000  0.000000000 -8.283928343     0.000000000  0.000000000 -0.120715675
     0.000000000 -8.886880881  0.000000000     0.000000000 -0.112525420  0.000000000
   -13.020738385  0.000000000  0.000000000    -0.076800560  0.000000000  0.000000000
  length of vectors
     8.283928343  8.886880881 13.020738385     0.120715675  0.112525420  0.076800560

VASP's OUTCAR for K2LuBr5, relaxed in r2SCAN+D4
  FREE ENERGIE OF THE ION-ELECTRON SYSTEM (eV)
  ---------------------------------------------------
  free  energy   TOTEN  =      -553.22080385 eV
  energy  without entropy=     -553.22080385  energy(sigma->0) =     -553.22080385
  Edisp (eV):   -2.22999
  in kB      -0.52551    -0.24807    -0.26057     0.00000     0.00000     0.00000
  external pressure =       -0.34 kB  Pullay stress =        0.00 kB
 VOLUME and BASIS-vectors are now :
 -----------------------------------------------------------------------------
  energy-cutoff  :      600.00
  volume of cell :      972.57
      direct lattice vectors                 reciprocal lattice vectors
     0.000000000  0.000000000 -8.333849622     0.000000000  0.000000000 -0.119992566
     0.000000000 -8.908647633  0.000000000     0.000000000 -0.112250483  0.000000000
   -13.099772980  0.000000000  0.000000000    -0.076337201  0.000000000  0.000000000
  length of vectors
     8.333849622  8.908647633 13.099772980     0.119992566  0.112250483  0.076337201

VASP's OUTCAR for K3LuBr6, relaxed in r2SCAN+D3(BJ)
  FREE ENERGIE OF THE ION-ELECTRON SYSTEM (eV)
  ---------------------------------------------------
  free  energy   TOTEN  =      -658.85751216 eV
  energy  without entropy=     -658.85751216  energy(sigma->0) =     -658.85751216
 Edisp (eV)   -4.34511
  in kB      -0.26724    -0.28824    -0.37366     0.00000     0.00000     0.00240
  external pressure =       -0.31 kB  Pullay stress =        0.00 kB
 VOLUME and BASIS-vectors are now :
 -----------------------------------------------------------------------------
  energy-cutoff  :      600.00
  volume of cell :     1331.24
      direct lattice vectors                 reciprocal lattice vectors
     0.000000000  8.057418002  0.000000000     0.000000000  0.124109237  0.000000000
    -4.152263502  0.000000000 12.178355279     0.000028118  0.000000000  0.082122481
    13.568225947  0.000000000 -0.004645641     0.073710208  0.000000000  0.025131818
  length of vectors
     8.057418002 12.866764531 13.568226742     0.124109237  0.082122486  0.077876845

VASP's OUTCAR for K3LuBr6, relaxed in r2SCAN+D4
  FREE ENERGIE OF THE ION-ELECTRON SYSTEM (eV)
  ---------------------------------------------------
  free  energy   TOTEN  =      -656.94975235 eV
  energy  without entropy=     -656.94975235  energy(sigma->0) =     -656.94975235
  Edisp (eV):   -2.38394
  in kB      -0.80816    -0.76984    -0.77222     0.00000     0.00000     0.04018
  external pressure =       -0.78 kB  Pullay stress =        0.00 kB
 VOLUME and BASIS-vectors are now :
 -----------------------------------------------------------------------------
  energy-cutoff  :      600.00
  volume of cell :     1353.24
      direct lattice vectors                 reciprocal lattice vectors
     0.000000000  8.105332759  0.000000000     0.000000000  0.123375564  0.000000000
    -4.164508372  0.000000000 12.241089532    -0.000031409  0.000000000  0.081681389
    13.637275175  0.000000000  0.005243960     0.073318840  0.000000000  0.024943607
  length of vectors
     8.105332759 12.930096787 13.637276184     0.123375564  0.081681395  0.077445696

VASP's OUTCAR for K3LuBr6, relaxed in r2SCAN+rVV10
  FREE ENERGIE OF THE ION-ELECTRON SYSTEM (eV)
  ---------------------------------------------------
  free  energy   TOTEN  =      -642.7733875494 eV
  energy  without entropy=     -642.7733875494  energy(sigma->0) =     -642.77338755
  in kB       -0.3601789     -0.3261150     -0.4409872      0.0000000      0.0000000      0.0109262
  external PRESSURE =      -0.3757604 kB  Pullay stress =       0.0000000 kB
 VOLUME and BASIS-vectors are now :
 -----------------------------------------------------------------------------
  energy-cutoff  :      600.00
  volume of cell :     1326.53
      direct lattice vectors                 reciprocal lattice vectors
     0.000000000  8.052252190  0.000000000     0.000000000  0.124188858  0.000000000
    -4.142012521  0.000000000 12.152922990     0.000017185  0.000000000  0.082290588
    13.556619394  0.000000000 -0.002831142     0.073769953  0.000000000  0.025142599
  length of vectors
     8.052252190 12.839384912 13.556619690     0.124188858  0.082290590  0.077936874
